# A comparison of methods: BaMgZnCd2O5

The nominal charges in BaMgZnCd2O5 are Ba +2, Mg +2, Zn +2, Cd +2 and O -2.

VASP's OUTCAR for polymorph F3, relaxed in r2SCAN+D3(BJ)
  FREE ENERGIE OF THE ION-ELECTRON SYSTEM (eV)
  ---------------------------------------------------
  free  energy   TOTEN  =      -527.16513147 eV
  energy  without entropy=     -527.16513147  energy(sigma->0) =     -527.16513147
 Edisp (eV)   -4.83027
  in kB      -1.41711    -1.28910    -0.92451    -0.17892    -0.00332    -0.00601
  external pressure =       -1.21 kB  Pullay stress =        0.00 kB
 VOLUME and BASIS-vectors are now :
 -----------------------------------------------------------------------------
  energy-cutoff  :      600.00
  volume of cell :      556.43
      direct lattice vectors                 reciprocal lattice vectors
     5.737672233 -0.006075505 -0.000004896     0.174238269 -0.045744326 -0.000097504
     1.457005618  5.549676168 -0.000603921     0.000190747  0.180140613 -0.000019170
     0.010261361  0.001848225 17.469785975     0.000000055  0.000006215  0.057241685
  length of vectors
     5.737675450  5.737749673 17.469789087     0.180143075  0.180140715  0.057241685

VASP's OUTCAR for polymorph F3, relaxed in r2SCAN+D4
  FREE ENERGIE OF THE ION-ELECTRON SYSTEM (eV)
  ---------------------------------------------------
  free  energy   TOTEN  =      -525.84726755 eV
  energy  without entropy=     -525.84726755  energy(sigma->0) =     -525.84726755
  Edisp (eV):   -3.49702
  in kB      -1.23510    -1.23588    -0.89782    -0.01932    -0.00259    -0.01288
  external pressure =       -1.12 kB  Pullay stress =        0.00 kB
 VOLUME and BASIS-vectors are now :
 -----------------------------------------------------------------------------
  energy-cutoff  :      600.00
  volume of cell :      558.50
      direct lattice vectors                 reciprocal lattice vectors
     5.749226565 -0.002654814  0.000147193     0.173915307 -0.045770286 -0.000102487
     1.463259458  5.560010659 -0.000610535     0.000083042  0.179833914 -0.000017736
     0.010746864  0.001717996 17.469666468    -0.000001462  0.000006671  0.057242078
  length of vectors
     5.749227180  5.749334496 17.469669858     0.179837326  0.179833934  0.057242078

VASP's OUTCAR for polymorph F3, relaxed in r2SCAN+rVV10
  FREE ENERGIE OF THE ION-ELECTRON SYSTEM (eV)
  ---------------------------------------------------
  free  energy   TOTEN  =      -512.42155183 eV
  energy  without entropy=     -512.42155183  energy(sigma->0) =     -512.42155183
  in kB      -1.04410    -0.76695    -0.10258     0.42617     0.04014    -0.03667
  external pressure =       -0.64 kB  Pullay stress =        0.00 kB
 VOLUME and BASIS-vectors are now :
 -----------------------------------------------------------------------------
  energy-cutoff  :      600.00
  volume of cell :      556.89
      direct lattice vectors                 reciprocal lattice vectors
     5.742749769  0.013644717  0.002142711     0.174022529  0.046323713  0.000039771
    -1.477121849  5.549046492  0.001087637    -0.000427964  0.180097191  0.000145730
    -0.000229427 -0.014132429 17.464592714    -0.000021324 -0.000016899  0.057258693
  length of vectors
     5.742766378  5.742282396 17.464598434     0.180082561  0.180097759  0.057258700

VASP's OUTCAR for polymorph F1, relaxed in r2SCAN+D3(BJ)
  FREE ENERGIE OF THE ION-ELECTRON SYSTEM (eV)
  ---------------------------------------------------
  free  energy   TOTEN  =      -263.70271917 eV
  energy  without entropy=     -263.70271917  energy(sigma->0) =     -263.70271917
 Edisp (eV)   -2.50611
  in kB      -1.01018    -1.02776    -1.07087    -0.00000     0.00000     0.00000
  external pressure =       -1.04 kB  Pullay stress =        0.00 kB
 VOLUME and BASIS-vectors are now :
 -----------------------------------------------------------------------------
  energy-cutoff  :      600.00
  volume of cell :      269.39
      direct lattice vectors                 reciprocal lattice vectors
     3.471380620  0.000000000  0.000000000     0.288069823  0.028850696  0.000000000
     0.000000000  0.000000000  4.477775139     0.000000000  0.000000000  0.223325194
     1.735690310-17.330604559  0.000000000     0.000000000 -0.057701392  0.000000000
  length of vectors
     3.471380620  4.477775139 17.417303903     0.289510942  0.223325194  0.057701392

VASP's OUTCAR for polymorph F1, relaxed in r2SCAN+D4
  FREE ENERGIE OF THE ION-ELECTRON SYSTEM (eV)
  ---------------------------------------------------
  free  energy   TOTEN  =      -263.02062503 eV
  energy  without entropy=     -263.02062503  energy(sigma->0) =     -263.02062503
  Edisp (eV):   -1.81447
  in kB      -1.93958    -1.84522    -1.72841     0.00000     0.00000     0.00000
  external pressure =       -1.84 kB  Pullay stress =        0.00 kB
 VOLUME and BASIS-vectors are now :
 -----------------------------------------------------------------------------
  energy-cutoff  :      600.00
  volume of cell :      270.60
      direct lattice vectors                 reciprocal lattice vectors
     3.477224088  0.000000000  0.000000000     0.287585722  0.028822092 -0.000000000
     0.000000000  0.000000000  4.485890240    -0.000000000  0.000000000  0.222921192
     1.738612044-17.347803788  0.000000000     0.000000000 -0.057644184  0.000000000
  length of vectors
     3.477224088  4.485890240 17.434708719     0.289026401  0.222921192  0.057644184

VASP's OUTCAR for polymorph F1, relaxed in r2SCAN+rVV10
  FREE ENERGIE OF THE ION-ELECTRON SYSTEM (eV)
  ---------------------------------------------------
  free  energy   TOTEN  =      -256.33891951 eV
  energy  without entropy=     -256.33891951  energy(sigma->0) =     -256.33891951
  in kB      -0.31890    -0.93933    -0.76619     0.00000     0.00000     0.00000
  external pressure =       -0.67 kB  Pullay stress =        0.00 kB
 VOLUME and BASIS-vectors are now :
 -----------------------------------------------------------------------------
  energy-cutoff  :      600.00
  volume of cell :      269.77
      direct lattice vectors                 reciprocal lattice vectors
     3.469790802 -0.000000000  0.000000000     0.288201813  0.028848998 -0.000000000
     0.000000000  0.000000000  4.485926300     0.000000000  0.000000000  0.222919400
     1.734895401-17.331624333  0.000000000    -0.000000000 -0.057697996  0.000000000
  length of vectors
     3.469790802  4.485926300 17.418239408     0.289642106  0.222919400  0.057697996

VASP's OUTCAR for polymorph S27, relaxed in r2SCAN+D3(BJ)
  FREE ENERGIE OF THE ION-ELECTRON SYSTEM (eV)
  ---------------------------------------------------
  free  energy   TOTEN  =      -527.25898770 eV
  energy  without entropy=     -527.25898770  energy(sigma->0) =     -527.25898770
 Edisp (eV)   -4.92834
  in kB      -1.47286    -1.61665    -1.02097     0.00000     0.00000    -0.02247
  external pressure =       -1.37 kB  Pullay stress =        0.00 kB
 VOLUME and BASIS-vectors are now :
 -----------------------------------------------------------------------------
  energy-cutoff  :      600.00
  volume of cell :      546.82
      direct lattice vectors                 reciprocal lattice vectors
    -0.000000000  3.491112890 -0.000000000     0.014312743  0.286441611  0.000001529
    -0.000478874 -0.000000000  4.483705338    -0.000000609  0.000000000  0.223029821
    34.933905492 -1.745556445  0.000095399     0.028625485  0.000000000  0.000003057
  length of vectors
     3.491112890  4.483705364 34.977488764     0.286798973  0.223029821  0.028625486

VASP's OUTCAR for polymorph S27, relaxed in r2SCAN+D4
  FREE ENERGIE OF THE ION-ELECTRON SYSTEM (eV)
  ---------------------------------------------------
  free  energy   TOTEN  =      -525.92122151 eV
  energy  without entropy=     -525.92122151  energy(sigma->0) =     -525.92122151
  Edisp (eV):   -3.57442
  in kB      -1.26779    -1.46254    -0.80179     0.00000     0.00000    -0.01525
  external pressure =       -1.18 kB  Pullay stress =        0.00 kB
 VOLUME and BASIS-vectors are now :
 -----------------------------------------------------------------------------
  energy-cutoff  :      600.00
  volume of cell :      548.85
      direct lattice vectors                 reciprocal lattice vectors
    -0.000000000  3.494648126 -0.000000000     0.014308505  0.286151842  0.000001625
    -0.000510318 -0.000000000  4.494461592     0.000000939  0.000000000  0.222496061
    34.944251047 -1.747324063 -0.000147484     0.028617011  0.000000000  0.000003249
  length of vectors
     3.494648126  4.494461621 34.987909664     0.286509355  0.222496061  0.028617011

VASP's OUTCAR for polymorph S27, relaxed in r2SCAN+rVV10
  FREE ENERGIE OF THE ION-ELECTRON SYSTEM (eV)
  ---------------------------------------------------
  free  energy   TOTEN  =      -512.53023694 eV
  energy  without entropy=     -512.53023694  energy(sigma->0) =     -512.53023694
  in kB      -0.77667    -1.12599    -1.07493    -0.00000    -0.00000    -0.04284
  external pressure =       -0.99 kB  Pullay stress =        0.00 kB
 VOLUME and BASIS-vectors are now :
 -----------------------------------------------------------------------------
  energy-cutoff  :      600.00
  volume of cell :      547.65
      direct lattice vectors                 reciprocal lattice vectors
    -0.000000000  3.489066079 -0.000000000     0.014326384  0.286609648  0.000002392
    -0.000750978 -0.000000000  4.497352449    -0.000012871  0.000000000  0.222353040
    34.900640607 -1.744533040  0.002020264     0.028652769  0.000000000  0.000004785
  length of vectors
     3.489066079  4.497352511 34.944214319     0.286967482  0.222353041  0.028652769

VASP's OUTCAR for polymorph S67, relaxed in r2SCAN+D3(BJ)
  FREE ENERGIE OF THE ION-ELECTRON SYSTEM (eV)
  ---------------------------------------------------
  free  energy   TOTEN  =      -790.61651424 eV
  energy  without entropy=     -790.61651424  energy(sigma->0) =     -790.61651424
 Edisp (eV)   -7.46638
  in kB      -5.78181    -4.68125    -5.53756     0.00000     0.00000     0.00286
  external pressure =       -5.33 kB  Pullay stress =        0.00 kB
 VOLUME and BASIS-vectors are now :
 -----------------------------------------------------------------------------
  energy-cutoff  :      600.00
  volume of cell :      814.41
      direct lattice vectors                 reciprocal lattice vectors
     3.486745622 -0.000000000 -0.000016637     0.286800389 -0.000000000  0.000011823
     0.000000000  4.450168631  0.000000000     0.000000000  0.224710586  0.000000000
    -0.002163711  0.000000000 52.486542362     0.000000091 -0.000000000  0.019052503
  length of vectors
     3.486745622  4.450168631 52.486542406     0.286800389  0.224710586  0.019052503

VASP's OUTCAR for polymorph S67, relaxed in r2SCAN+D4
  FREE ENERGIE OF THE ION-ELECTRON SYSTEM (eV)
  ---------------------------------------------------
  free  energy   TOTEN  =      -788.63023835 eV
  energy  without entropy=     -788.63023835  energy(sigma->0) =     -788.63023835
  Edisp (eV):   -5.46156
  in kB       0.64240     1.60348     0.83213     0.00000     0.00000     0.00556
  external pressure =        1.03 kB  Pullay stress =        0.00 kB
 VOLUME and BASIS-vectors are now :
 -----------------------------------------------------------------------------
  energy-cutoff  :      600.00
  volume of cell :      816.84
      direct lattice vectors                 reciprocal lattice vectors
     3.490073065 -0.000000000 -0.000052682     0.286526953  0.000000000  0.000013657
    -0.000000000  4.454481464 -0.000000000     0.000000000  0.224493021  0.000000000
    -0.002504264  0.000000000 52.541718329     0.000000287  0.000000000  0.019032495
  length of vectors
     3.490073065  4.454481464 52.541718389     0.286526953  0.224493021  0.019032495

VASP's OUTCAR for polymorph S67, relaxed in r2SCAN+rVV10
  FREE ENERGIE OF THE ION-ELECTRON SYSTEM (eV)
  ---------------------------------------------------
  free  energy   TOTEN  =      -768.51965985 eV
  energy  without entropy=     -768.51965985  energy(sigma->0) =     -768.51965985
  in kB      -2.35867    -1.30788    -2.13254     0.00000     0.00000     0.00585
  external pressure =       -1.93 kB  Pullay stress =        0.00 kB
 VOLUME and BASIS-vectors are now :
 -----------------------------------------------------------------------------
  energy-cutoff  :      600.00
  volume of cell :      815.23
      direct lattice vectors                 reciprocal lattice vectors
     3.486512965  0.000000000  0.000000684     0.286819527  0.000000000  0.000009282
     0.000000000  4.453919442 -0.000000000    -0.000000000  0.224521349  0.000000000
    -0.001698867 -0.000000000 52.498448365    -0.000000004  0.000000000  0.019048182
  length of vectors
     3.486512965  4.453919442 52.498448393     0.286819527  0.224521349  0.019048182

VASP's OUTCAR for polymorph S64, relaxed in r2SCAN+D3(BJ)
  FREE ENERGIE OF THE ION-ELECTRON SYSTEM (eV)
  ---------------------------------------------------
  free  energy   TOTEN  =      -790.61800437 eV
  energy  without entropy=     -790.61800437  energy(sigma->0) =     -790.61800437
 Edisp (eV)   -7.46896
  in kB      -2.04277    -0.92269    -1.97594     0.00000     0.00000     0.01348
  external pressure =       -1.65 kB  Pullay stress =        0.00 kB
 VOLUME and BASIS-vectors are now :
 -----------------------------------------------------------------------------
  energy-cutoff  :      600.00
  volume of cell :      814.04
      direct lattice vectors                 reciprocal lattice vectors
     3.485892633  0.000000000  0.000243563     0.286870564 -0.000000000  0.000054589
     0.000000000  4.449631147  0.000000000    -0.000000000  0.224737729  0.000000000
    -0.009986769 -0.000000000 52.481758163    -0.000001331  0.000000000  0.019054239
  length of vectors
     3.485892641  4.449631147 52.481759114     0.286870569  0.224737729  0.019054239

VASP's OUTCAR for polymorph S64, relaxed in r2SCAN+D4
  FREE ENERGIE OF THE ION-ELECTRON SYSTEM (eV)
  ---------------------------------------------------
  free  energy   TOTEN  =      -788.63015810 eV
  energy  without entropy=     -788.63015810  energy(sigma->0) =     -788.63015810
  Edisp (eV):   -5.45943
  in kB      -2.02266    -0.83897    -1.64315     0.00000     0.00000     0.00867
  external pressure =       -1.50 kB  Pullay stress =        0.00 kB
 VOLUME and BASIS-vectors are now :
 -----------------------------------------------------------------------------
  energy-cutoff  :      600.00
  volume of cell :      816.73
      direct lattice vectors                 reciprocal lattice vectors
     3.490344301  0.000000000  0.000436807     0.286504682  0.000000000  0.000038695
    -0.000000000  4.454462901  0.000000000    -0.000000000  0.224493956  0.000000000
    -0.007094845 -0.000000000 52.531018867    -0.000002382 -0.000000000  0.019036371
  length of vectors
     3.490344328  4.454462901 52.531019346     0.286504684  0.224493956  0.019036372

VASP's OUTCAR for polymorph S64, relaxed in r2SCAN+rVV10
  FREE ENERGIE OF THE ION-ELECTRON SYSTEM (eV)
  ---------------------------------------------------
  free  energy   TOTEN  =      -768.52008846 eV
  energy  without entropy=     -768.52008846  energy(sigma->0) =     -768.52008846
  in kB      -0.18743     0.61084    -0.04798     0.00000     0.00000     0.02650
  external pressure =        0.13 kB  Pullay stress =        0.00 kB
 VOLUME and BASIS-vectors are now :
 -----------------------------------------------------------------------------
  energy-cutoff  :      600.00
  volume of cell :      814.86
      direct lattice vectors                 reciprocal lattice vectors
     3.486216689 -0.000000000 -0.000162266     0.286843905 -0.000000000  0.000061299
     0.000000000  4.453310436  0.000000000     0.000000000  0.224552053  0.000000000
    -0.011216394  0.000000000 52.486328365     0.000000887 -0.000000000  0.019052581
  length of vectors
     3.486216693  4.453310436 52.486329563     0.286843912  0.224552053  0.019052581

VASP's OUTCAR for CdO, relaxed in r2SCAN+D3(BJ)
  FREE ENERGIE OF THE ION-ELECTRON SYSTEM (eV)
  ---------------------------------------------------
  free  energy   TOTEN  =       -28.92178247 eV
  energy  without entropy=      -28.92178154  energy(sigma->0) =      -28.92178201
 Edisp (eV)   -0.27966
  in kB      -1.74991    -1.74991    -1.74991     0.00000    -0.00000     0.00000
  external pressure =       -1.75 kB  Pullay stress =        0.00 kB
 VOLUME and BASIS-vectors are now :
 -----------------------------------------------------------------------------
  energy-cutoff  :      600.00
  volume of cell :       25.76
      direct lattice vectors                 reciprocal lattice vectors
     0.000000000  2.343944995  2.343944995    -0.213315586  0.213315586  0.213315586
     2.343944995 -0.000000000  2.343944995     0.213315586 -0.213315586  0.213315586
     2.343944995  2.343944995 -0.000000000     0.213315586  0.213315586 -0.213315586
  length of vectors
     3.314838801  3.314838801  3.314838801     0.369473433  0.369473433  0.369473433

VASP's OUTCAR for CdO, relaxed in r2SCAN+D4
  FREE ENERGIE OF THE ION-ELECTRON SYSTEM (eV)
  ---------------------------------------------------
  free  energy   TOTEN  =       -28.87913826 eV
  energy  without entropy=      -28.87913679  energy(sigma->0) =      -28.87913753
  Edisp (eV):   -0.23633
  in kB      -1.48295    -1.48295    -1.48295    -0.00000     0.00000    -0.00000
  external pressure =       -1.48 kB  Pullay stress =        0.00 kB
 VOLUME and BASIS-vectors are now :
 -----------------------------------------------------------------------------
  energy-cutoff  :      600.00
  volume of cell :       25.83
      direct lattice vectors                 reciprocal lattice vectors
    -0.000000000  2.346103872  2.346103872    -0.213119294  0.213119294  0.213119294
     2.346103872 -0.000000000  2.346103872     0.213119294 -0.213119294  0.213119294
     2.346103872  2.346103872 -0.000000000     0.213119294  0.213119294 -0.213119294
  length of vectors
     3.317891915  3.317891915  3.317891915     0.369133445  0.369133445  0.369133445

VASP's OUTCAR for CdO, relaxed in r2SCAN+rVV10
  FREE ENERGIE OF THE ION-ELECTRON SYSTEM (eV)
  ---------------------------------------------------
  free  energy   TOTEN  =       -28.12962898 eV
  energy  without entropy=      -28.12961807  energy(sigma->0) =      -28.12962353
  in kB      -0.57222    -0.57222    -0.57222     0.00000    -0.00000     0.00000
  external pressure =       -0.57 kB  Pullay stress =        0.00 kB
 VOLUME and BASIS-vectors are now :
 -----------------------------------------------------------------------------
  energy-cutoff  :      600.00
  volume of cell :       25.77
      direct lattice vectors                 reciprocal lattice vectors
    -0.000000000  2.344272940  2.344272940    -0.213285745  0.213285745  0.213285745
     2.344272940 -0.000000000  2.344272940     0.213285745 -0.213285745  0.213285745
     2.344272940  2.344272940  0.000000000     0.213285745  0.213285745 -0.213285745
  length of vectors
     3.315302585  3.315302585  3.315302585     0.369421747  0.369421747  0.369421747

VASP's OUTCAR for MgO, relaxed in r2SCAN+D3(BJ)
  FREE ENERGIE OF THE ION-ELECTRON SYSTEM (eV)
  ---------------------------------------------------
  free  energy   TOTEN  =       -16.45225320 eV
  energy  without entropy=      -16.45225320  energy(sigma->0) =      -16.45225320
 Edisp (eV)   -0.28578
  in kB      -1.29438    -1.29438    -1.29438    -0.00000    -0.00000    -0.00000
  external pressure =       -1.29 kB  Pullay stress =        0.00 kB
 VOLUME and BASIS-vectors are now :
 -----------------------------------------------------------------------------
  energy-cutoff  :      600.00
  volume of cell :       18.19
      direct lattice vectors                 reciprocal lattice vectors
     0.000000000  2.087244785  2.087244785    -0.239550245  0.239550245  0.239550245
     2.087244785 -0.000000000  2.087244785     0.239550245 -0.239550245  0.239550245
     2.087244785  2.087244785 -0.000000000     0.239550245  0.239550245 -0.239550245
  length of vectors
     2.951809883  2.951809883  2.951809883     0.414913196  0.414913196  0.414913196

VASP's OUTCAR for MgO, relaxed in r2SCAN+D4
  FREE ENERGIE OF THE ION-ELECTRON SYSTEM (eV)
  ---------------------------------------------------
  free  energy   TOTEN  =       -16.30325445 eV
  energy  without entropy=      -16.30325445  energy(sigma->0) =      -16.30325445
  Edisp (eV):   -0.13514
  in kB      -1.59826    -1.59826    -1.59826    -0.00000    -0.00000     0.00000
  external pressure =       -1.60 kB  Pullay stress =        0.00 kB
 VOLUME and BASIS-vectors are now :
 -----------------------------------------------------------------------------
  energy-cutoff  :      600.00
  volume of cell :       18.32
      direct lattice vectors                 reciprocal lattice vectors
     0.000000000  2.092346052  2.092346052    -0.238966207  0.238966207  0.238966207
     2.092346052 -0.000000000  2.092346052     0.238966207 -0.238966207  0.238966207
     2.092346052  2.092346052 -0.000000000     0.238966207  0.238966207 -0.238966207
  length of vectors
     2.959024164  2.959024164  2.959024164     0.413901612  0.413901612  0.413901612

VASP's OUTCAR for MgO, relaxed in r2SCAN+rVV10
  FREE ENERGIE OF THE ION-ELECTRON SYSTEM (eV)
  ---------------------------------------------------
  free  energy   TOTEN  =       -15.89399549 eV
  energy  without entropy=      -15.89399549  energy(sigma->0) =      -15.89399549
  in kB      -1.70342    -1.70342    -1.70342    -0.00000     0.00000     0.00000
  external pressure =       -1.70 kB  Pullay stress =        0.00 kB
 VOLUME and BASIS-vectors are now :
 -----------------------------------------------------------------------------
  energy-cutoff  :      600.00
  volume of cell :       18.35
      direct lattice vectors                 reciprocal lattice vectors
    -0.000000000  2.093477890  2.093477890    -0.238837010  0.238837010  0.238837010
     2.093477890 -0.000000000  2.093477890     0.238837010 -0.238837010  0.238837010
     2.093477890  2.093477890 -0.000000000     0.238837010  0.238837010 -0.238837010
  length of vectors
     2.960624824  2.960624824  2.960624824     0.413677836  0.413677836  0.413677836

VASP's OUTCAR for BaZnO2 (Cmcm), relaxed in r2SCAN+D3(BJ)
  FREE ENERGIE OF THE ION-ELECTRON SYSTEM (eV)
  ---------------------------------------------------
  free  energy   TOTEN  =      -116.36828045 eV
  energy  without entropy=     -116.36828045  energy(sigma->0) =     -116.36828045
 Edisp (eV)   -0.91756
  in kB      -1.77030    -1.58819    -1.83520     0.00000     0.00000     0.00000
  external pressure =       -1.73 kB  Pullay stress =        0.00 kB
 VOLUME and BASIS-vectors are now :
 -----------------------------------------------------------------------------
  energy-cutoff  :      600.00
  volume of cell :      122.69
      direct lattice vectors                 reciprocal lattice vectors
     3.466862224  0.000000000  0.000000000     0.288445267  0.083677343 -0.000000000
     0.000000000  0.000000000  5.922513585    -0.000000000  0.000000000  0.168847228
     1.733431112 -5.975333109  0.000000000     0.000000000 -0.167354687  0.000000000
  length of vectors
     3.466862224  5.922513585  6.221687005     0.300337427  0.168847228  0.167354687

VASP's OUTCAR for BaZnO2 (Cmcm), relaxed in r2SCAN+D4
  FREE ENERGIE OF THE ION-ELECTRON SYSTEM (eV)
  ---------------------------------------------------
  free  energy   TOTEN  =      -116.10427079 eV
  energy  without entropy=     -116.10427079  energy(sigma->0) =     -116.10427079
  Edisp (eV):   -0.65088
  in kB      -1.41275    -1.11355    -1.57588    -0.00000     0.00000     0.00000
  external pressure =       -1.37 kB  Pullay stress =        0.00 kB
 VOLUME and BASIS-vectors are now :
 -----------------------------------------------------------------------------
  energy-cutoff  :      600.00
  volume of cell :      123.11
      direct lattice vectors                 reciprocal lattice vectors
     3.470489733  0.000000000  0.000000000     0.288143771  0.083619370  0.000000000
     0.000000000  0.000000000  5.932731179     0.000000000  0.000000000  0.168556432
     1.735244866 -5.979475810  0.000000000     0.000000000 -0.167238740  0.000000000
  length of vectors
     3.470489733  5.932731179  6.226171031     0.300031718  0.168556432  0.167238740

VASP's OUTCAR for BaZnO2 (Cmcm), relaxed in r2SCAN+rVV10
  FREE ENERGIE OF THE ION-ELECTRON SYSTEM (eV)
  ---------------------------------------------------
  free  energy   TOTEN  =      -113.26382753 eV
  energy  without entropy=     -113.26382753  energy(sigma->0) =     -113.26382753
  in kB      -1.36567    -1.06214    -1.56279     0.00000    -0.00000     0.00000
  external pressure =       -1.33 kB  Pullay stress =        0.00 kB
 VOLUME and BASIS-vectors are now :
 -----------------------------------------------------------------------------
  energy-cutoff  :      600.00
  volume of cell :      122.57
      direct lattice vectors                 reciprocal lattice vectors
     3.466364849  0.000000000  0.000000000     0.288486655  0.083682159 -0.000000000
     0.000000000  0.000000000  5.918093066    -0.000000000  0.000000000  0.168973348
     1.733182424 -5.974989245  0.000000000     0.000000000 -0.167364318  0.000000000
  length of vectors
     3.466364849  5.918093066  6.221287471     0.300378518  0.168973348  0.167364318

VASP's OUTCAR for BaZnO2 (P3_121), relaxed in r2SCAN+D3(BJ)
  FREE ENERGIE OF THE ION-ELECTRON SYSTEM (eV)
  ---------------------------------------------------
  free  energy   TOTEN  =      -174.51532163 eV
  energy  without entropy=     -174.51532163  energy(sigma->0) =     -174.51532163
 Edisp (eV)   -1.26319
  in kB      -1.57806    -1.57806    -1.47614    -0.00000    -0.00000     0.00000
  external pressure =       -1.54 kB  Pullay stress =        0.00 kB
 VOLUME and BASIS-vectors are now :
 -----------------------------------------------------------------------------
  energy-cutoff  :      600.00
  volume of cell :      199.67
      direct lattice vectors                 reciprocal lattice vectors
     5.863833782 -0.000000000  0.000000000     0.170536894  0.098459522 -0.000000000
    -2.931916891  5.078229019  0.000000000     0.000000000  0.196919043 -0.000000000
     0.000000000  0.000000000  6.705405988    -0.000000000 -0.000000000  0.149133401
  length of vectors
     5.863833782  5.863833782  6.705405988     0.196919043  0.196919043  0.149133401

VASP's OUTCAR for BaZnO2 (P3_121), relaxed in r2SCAN+D4
  FREE ENERGIE OF THE ION-ELECTRON SYSTEM (eV)
  ---------------------------------------------------
  free  energy   TOTEN  =      -174.16180247 eV
  energy  without entropy=     -174.16180247  energy(sigma->0) =     -174.16180247
  Edisp (eV):   -0.90632
  in kB      -1.45705    -1.45705    -1.35688    -0.00000     0.00000     0.00000
  external pressure =       -1.42 kB  Pullay stress =        0.00 kB
 VOLUME and BASIS-vectors are now :
 -----------------------------------------------------------------------------
  energy-cutoff  :      600.00
  volume of cell :      200.28
      direct lattice vectors                 reciprocal lattice vectors
     5.869970078 -0.000000000  0.000000000     0.170358620  0.098356595 -0.000000000
    -2.934985039  5.083543207  0.000000000     0.000000000  0.196713190 -0.000000000
     0.000000000  0.000000000  6.711763420    -0.000000000 -0.000000000  0.148992141
  length of vectors
     5.869970078  5.869970078  6.711763420     0.196713190  0.196713190  0.148992141

VASP's OUTCAR for BaZnO2 (P3_121), relaxed in r2SCAN+rVV10
  FREE ENERGIE OF THE ION-ELECTRON SYSTEM (eV)
  ---------------------------------------------------
  free  energy   TOTEN  =      -169.81710009 eV
  energy  without entropy=     -169.81710009  energy(sigma->0) =     -169.81710009
  in kB      -2.12821    -2.12821    -2.15995     0.00000    -0.00000    -0.00000
  external pressure =       -2.14 kB  Pullay stress =        0.00 kB
 VOLUME and BASIS-vectors are now :
 -----------------------------------------------------------------------------
  energy-cutoff  :      600.00
  volume of cell :      199.66
      direct lattice vectors                 reciprocal lattice vectors
     5.861894033 -0.000000000  0.000000000     0.170593326  0.098492103 -0.000000000
    -2.930947017  5.076549147  0.000000000     0.000000000  0.196984205 -0.000000000
     0.000000000  0.000000000  6.709556756    -0.000000000 -0.000000000  0.149041142
  length of vectors
     5.861894033  5.861894033  6.709556756     0.196984205  0.196984205  0.149041142
